# A search for the first reaction for F3-1: Hf8GaMo4

Its self-consistent runs, the preliminary ones and those for corrections included. Energies and band edges depend on the cutoff and k-points, and different programs and functionals share no zero
| Program | Functional | Cutoff (eV) | Cell | Å³/atom | k-points | Energy (eV) | Pressure (GPa) | Largest force (eV/Å) |
| --- | --- | --- | --- | --- | --- | --- | --- | --- |
| VASP | r2scan+rvv10 (spin) | 500 | Hf4Ga2 | 19.522 | 9 | −214.81770 |  | 0.1199 |
| VASP | r2scan+rvv10 | 600 | Hf4Ga2 | 19.366 | 13 | −214.86836 | −0.094 | 0.0016 |
| VASP | r2scan+rvv10 (spin) | 500 | Hf4Ga2 | 19.366 | 27 | −214.85983 |  | 0.0186 |
| VASP | r2scan+rvv10 | 500 | Hf4Ga2 | 19.366 | 27 | −214.85984 |  | 0.0176 |
| VASP | r2scan+rvv10 | 600 | Hf4Ga2 | 19.366 | 46 | −214.87081 | −0.157 | 0.0031 |
| VASP | r2scan+rvv10 (spin) | 500 | Hf2Mo4 | 17.834 | 8 | −202.64188 |  | 0.0000 |
| VASP | r2scan+rvv10 | 600 | Hf2Mo4 | 17.786 | 8 | −202.68257 | 0.049 | 0.0000 |
| VASP | r2scan+rvv10 (spin) | 500 | Hf2Mo4 | 17.786 | 16 | −202.53816 |  | 0.0000 |
| VASP | r2scan+rvv10 | 500 | Hf2Mo4 | 17.786 | 16 | −202.53817 |  | 0.0000 |
| VASP | r2scan+rvv10 | 600 | Hf2Mo4 | 17.786 | 22 | −202.56406 | −0.095 | 0.0000 |
| VASP | r2scan+rvv10 (spin) | 500 | Si8C8 | 10.349 | 7 | −153.65641 |  | 0.0228 |
| VASP | r2scan+rvv10 | 600 | Si8C8 | 10.296 | 5 | −153.57508 | 0.012 | 0.0018 |
| VASP | r2scan+rvv10 | 600 | Si8C8 | 10.296 | 28 | −153.70721 | −0.020 | 0.0181 |
| VASP | r2scan+rvv10 (spin) | 500 | Si1C1 | 10.343 | 16 | −19.20202 |  | 0.0000 |
| VASP | r2scan+rvv10 | 600 | Si1C1 | 10.300 | 10 | −19.17988 | 0.014 | 0.0000 |
| VASP | r2scan+rvv10 | 600 | Si1C1 | 10.300 | 47 | −19.21317 | −0.073 | 0.0000 |
| VASP | r2scan+rvv10 (spin) | 500 | Si16C16 | 10.354 | 7 | −307.31152 |  | 0.0319 |
| VASP | r2scan+rvv10 | 600 | Si16C16 | 10.295 | 5 | −307.14578 | 0.015 | 0.0020 |
| VASP | r2scan+rvv10 | 600 | Si16C16 | 10.295 | 14 | −307.41303 | −0.006 | 0.0165 |
| VASP | r2scan+rvv10 (spin) | 500 | Hf4Si2 | 18.592 | 9 | −212.25570 |  | 0.0551 |
| VASP | r2scan+rvv10 | 600 | Hf4Si2 | 18.350 | 17 | −212.32604 | 0.175 | 0.0084 |
| VASP | r2scan+rvv10 (spin) | 500 | Hf4Si2 | 18.350 | 30 | −212.28200 |  | 0.0098 |
| VASP | r2scan+rvv10 | 500 | Hf4Si2 | 18.350 | 30 | −212.28200 |  | 0.0066 |
| VASP | r2scan+rvv10 | 600 | Hf4Si2 | 18.350 | 59 | −212.29087 | 0.157 | 0.0106 |
| VASP | r2scan+rvv10 (spin) | 500 | Hf6Ga2C2 | 16.909 | 14 | −334.60024 |  | 0.1974 |
| VASP | r2scan+rvv10 | 600 | Hf6Ga2C2 | 16.785 | 20 | −334.73342 | 0.092 | 0.0221 |
| VASP | r2scan+rvv10 (spin) | 500 | Hf6Ga2C2 | 16.785 | 40 | −334.70092 |  | 0.0400 |
| VASP | r2scan+rvv10 | 500 | Hf6Ga2C2 | 16.785 | 40 | −334.70093 |  | 0.0405 |
| VASP | r2scan+rvv10 | 600 | Hf6Ga2C2 | 16.785 | 66 | −334.72644 | 0.097 | 0.0288 |
| VASP | r2scan+rvv10 (spin) | 500 | Hf12C8 | 14.843 | 9 | −668.16885 |  | 0.1416 |
| VASP | r2scan+rvv10 | 600 | Hf12C8 | 14.809 | 11 | −668.26121 | 0.036 | 0.0171 |
| VASP | r2scan+rvv10 (spin) | 500 | Hf12C8 | 14.809 | 26 | −668.21632 |  | 0.0797 |
| VASP | r2scan+rvv10 | 500 | Hf12C8 | 14.809 | 26 | −668.21633 |  | 0.0793 |
| VASP | r2scan+rvv10 | 600 | Hf12C8 | 14.809 | 37 | −668.26830 | 0.088 | 0.0644 |
| VASP | r2scan+rvv10 (spin) | 500 | Hf8Ga2Si2 | 19.033 | 8 | −427.16806 |  | 0.1415 |
| VASP | r2scan+rvv10 | 600 | Hf8Ga2Si2 | 18.834 | 12 | −427.19022 | 0.054 | 0.0046 |
| VASP | r2scan+rvv10 (spin) | 500 | Hf8Ga2Si2 | 18.834 | 18 | −427.15438 |  | 0.0328 |
| VASP | r2scan+rvv10 | 500 | Hf8Ga2Si2 | 18.834 | 18 | −427.15438 |  | 0.0361 |
| VASP | r2scan+rvv10 | 600 | Hf8Ga2Si2 | 18.834 | 30 | −427.18307 | 0.090 | 0.0320 |
| VASP | r2scan+rvv10 (spin) | 500 | Hf8C4 | 16.357 | 4 | −428.99168 |  | 0.2214 |
| VASP | r2scan+rvv10 | 600 | Hf8C4 | 16.328 | 8 | −429.04255 | 0.028 | 0.0011 |
| VASP | r2scan+rvv10 | 600 | Hf8C4 | 16.328 | 11 | −429.04202 | −0.220 | 0.0044 |
| VASP | r2scan+rvv10 (spin) | 500 | Hf8C4 | 16.328 | 10 | −428.98601 |  | 0.0156 |
| VASP | r2scan+rvv10 | 500 | Hf8C4 | 16.328 | 10 | −428.98601 |  | 0.0180 |
| VASP | r2scan+rvv10 | 600 | Hf8C4 | 16.328 | 16 | −429.03224 | −0.066 | 0.0124 |
| VASP | r2scan+rvv10 (spin) | 500 | Hf10Ga6C1 | 18.493 | 8 | −561.64836 |  | 0.0922 |
| VASP | r2scan+rvv10 | 600 | Hf10Ga6C1 | 18.175 | 10 | −561.75445 | −0.004 | 0.0100 |
| VASP | r2scan+rvv10 (spin) | 500 | Hf10Ga6C1 | 18.175 | 18 | −561.68016 |  | 0.0646 |
| VASP | r2scan+rvv10 | 500 | Hf10Ga6C1 | 18.175 | 18 | −561.67675 |  | 0.0682 |
| VASP | r2scan+rvv10 | 600 | Hf10Ga6C1 | 18.175 | 26 | −561.73068 | −0.019 | 0.0612 |
| VASP | r2scan+rvv10 (spin) | 500 | Hf18Si2Mo8 | 19.860 | 6 | −1091.87499 |  | 0.0644 |
| VASP | r2scan+rvv10 | 600 | Hf18Si2Mo8 | 19.733 | 6 | −1092.04059 | 0.063 | 0.0124 |
| VASP | r2scan+rvv10 (spin) | 500 | Hf18Si2Mo8 | 19.733 | 12 | −1091.95150 |  | 0.0326 |
| VASP | r2scan+rvv10 | 500 | Hf18Si2Mo8 | 19.733 | 12 | −1091.95150 |  | 0.0318 |
| VASP | r2scan+rvv10 | 600 | Hf18Si2Mo8 | 19.733 | 15 | −1092.11010 | −0.032 | 0.0342 |
